# Phonons of NaLiC2 in DFT: Na3Li3In3Ga3Cu4C4

Calculated with VASP (r²SCAN+rVV10) and phonopy.

## The displacements

| Run | Atom | Displacement (Å) | Energy above the undisplaced cell (meV) | Restoring force over displacement (eV/Å²) | Electronic steps |
| --- | --- | --- | --- | --- | --- |
| 1 | Li 1 | −0.0095 0.0110 −0.0137 | 1.05 | 3.394 | 13 |
| 2 | Li 1 | 0.0095 0.0110 0.0137 | 0.96 | 2.982 | 13 |
| 3 | Li 1 | 0.0140 −0.0089 −0.0111 | 0.95 | 4.137 | 13 |
| 4 | C 25 | −0.0095 0.0110 −0.0137 | 2.79 | 12.293 | 13 |
| 5 | C 25 | 0.0095 0.0110 0.0137 | 3.05 | 13.060 | 13 |
| 6 | C 25 | 0.0140 −0.0089 −0.0111 | 10.68 | 50.558 | 13 |
| 7 | C 37 | −0.0095 0.0110 −0.0137 | 9.96 | 46.655 | 14 |
| 8 | C 37 | 0.0095 0.0110 0.0137 | 1.21 | 4.549 | 13 |
| 9 | C 37 | 0.0140 −0.0089 −0.0111 | 3.05 | 12.804 | 13 |
| 10 | Na 73 | −0.0095 0.0110 −0.0137 | 1.00 | 3.484 | 13 |
| 11 | Na 73 | 0.0095 0.0110 0.0137 | 1.16 | 4.415 | 13 |
| 12 | Na 73 | 0.0140 −0.0089 −0.0111 | 1.01 | 2.019 | 13 |
| 13 | Li 1 | 0.0095 −0.0110 0.0137 | 0.82 | 2.672 | 13 |
| 14 | Li 1 | −0.0095 −0.0110 −0.0137 | 1.08 | 3.694 | 13 |
| 15 | Li 1 | −0.0140 0.0089 0.0111 | 1.20 | 3.240 | 14 |
| 16 | C 25 | 0.0095 −0.0110 0.0137 | 3.05 | 13.123 | 14 |
| 17 | C 25 | −0.0095 −0.0110 −0.0137 | 2.75 | 12.203 | 13 |
| 18 | C 25 | −0.0140 0.0089 0.0111 | 10.98 | 54.003 | 13 |
| 19 | C 37 | 0.0095 −0.0110 0.0137 | 9.99 | 49.337 | 14 |
| 20 | C 37 | −0.0095 −0.0110 −0.0137 | 1.45 | 4.935 | 13 |
| 21 | C 37 | −0.0140 0.0089 0.0111 | 2.66 | 11.972 | 13 |
| 22 | Na 73 | 0.0095 −0.0110 0.0137 | 1.06 | 2.899 | 13 |
| 23 | Na 73 | −0.0095 −0.0110 −0.0137 | 1.05 | 2.828 | 14 |
| 24 | Na 73 | −0.0140 0.0089 0.0111 | 1.14 | 4.215 | 13 |

## The run that the report quotes

```
DAV:   7    -0.647463134436E+03    0.62346E-03   -0.41802E-04   832   0.585E-02    0.205E-02
DAV:   8    -0.647462781933E+03    0.35250E-03   -0.22989E-04   792   0.270E-02    0.196E-02
DAV:   9    -0.647462762217E+03    0.19716E-04   -0.34199E-05   752   0.186E-02    0.509E-03
DAV:  10    -0.647462742132E+03    0.20085E-04   -0.19911E-05   592   0.810E-03    0.318E-03
DAV:  11    -0.647462754277E+03   -0.12145E-04   -0.96964E-07   368   0.340E-03    0.166E-03
DAV:  12    -0.647462761009E+03   -0.67319E-05   -0.47334E-07   352   0.225E-03    0.391E-04
DAV:  13    -0.647462760849E+03    0.15999E-06   -0.20178E-07   352   0.190E-03
   1 F= -.64746276E+03 E0= -.64746276E+03  d E =-.183551E-23
```

```
  FREE ENERGIE OF THE ION-ELECTRON SYSTEM (eV)
  ---------------------------------------------------
  free  energy   TOTEN  =      -647.46276085 eV

  energy  without entropy=     -647.46276085  energy(sigma->0) =     -647.46276085
 POSITION                                       TOTAL-FORCE (eV/Angst)
 -----------------------------------------------------------------------------------
      4.05994      5.32570      1.46774         0.001853     -0.004110     -0.000380
      4.05994      1.27427      1.46774         0.000537     -0.003526     -0.000689
     -1.21176      3.29999     -6.10273         0.000273     -0.002074     -0.000110
      6.21481      1.27427     -6.12663         0.007044     -0.005554      0.001425
      6.21481     -2.77715     -6.12663        -0.000174     -0.002586     -0.001365
      6.21481      5.32570     -6.12663         0.000773     -0.003541     -0.000937
      2.28919      3.29999      2.30555        -0.018334     -0.012848      0.008515
     -2.98251      5.32570     -5.26492        -0.019358     -0.012517      0.008224
      2.28919      7.35141      2.30555        -0.038442     -0.005491      0.013833
      4.44405     -0.75144     -5.28881        -0.017973     -0.011209      0.007814
      4.44405      7.35141     -5.28881        -0.018588     -0.012039      0.007896
      4.44405      3.29999     -5.28881        -0.018072     -0.012621      0.007960
     12.56394      0.75144     -2.35334         0.018392      0.012751     -0.007784
      7.29224      2.77715     -9.92381         0.018140      0.011790     -0.007626
      7.29224     -1.27427     -9.92381         0.017623      0.011251     -0.008289
      5.13738      2.77715     -2.32944         0.019500      0.011424     -0.008771
      5.13738     -1.27427     -2.32944         0.019134      0.012582     -0.008476
      5.13738      6.82858     -2.32944         0.019596      0.011752     -0.009115
      5.52149      4.80287     -9.08599        -0.000861      0.003004      0.001511
      5.52149      0.75144     -9.08599        -0.000559      0.002953      0.001505
     10.79319      2.77715     -1.51553        -0.000754      0.003377      0.000516
      3.36662      0.75144     -1.49163        -0.000106      0.003058      0.000200
      3.36662      8.85429     -1.49163         0.000103      0.004225      0.000208
      3.36662      4.80287     -1.49163         0.000441      0.002352     -0.000028
      9.64506      1.14274     -5.82089         1.308992     -0.026718     -0.259427
      9.65908     -2.91758     -5.83203        -0.004375      0.003727      0.002530
      9.65908      5.18528     -5.83203        -0.005162      0.001948      0.002949
      2.23252      3.15956     -5.80814        -0.005830      0.000855      0.003757
      7.50422      5.18528      1.76233        -0.006052      0.000489      0.003786
      2.23252      7.21099     -5.80814        -0.005600      0.000593      0.003982
      6.27148      5.18528      1.98706         0.004379      0.000815     -0.003748
      0.99978      7.21099     -5.58341         0.004845      0.000633     -0.003337
      0.99978      3.15956     -5.58341         0.004659      0.000305     -0.003780
      8.42634      1.13385     -5.60730        -1.274629     -0.004741      0.220123
      8.42634     -2.91758     -5.60730         0.005363      0.001230     -0.003721
      8.42634      5.18528     -5.60730         0.004873      0.001821     -0.003862
      2.77586      5.42598      3.29415        -0.004089      0.001483      0.000697
     -2.49584      7.45170     -4.27632        -0.001002      0.002306      0.003055
     -2.49584      3.40027     -4.27632         0.001201      0.002095      0.004601
      4.93073      1.37456     -4.30021        -0.003690      0.002443      0.003865
      4.93073     -2.67687     -4.30021        -0.001225      0.001250      0.003367
      4.93073      5.42598     -4.30021        -0.001402      0.002001      0.003445
      3.57327      3.40027      0.47913         0.000580      0.003151     -0.003109
     -1.69843      5.42598     -7.09133         0.001421      0.002427     -0.003243
      3.57327      7.45170      0.47913        -0.004617      0.000400     -0.002544
      5.72814     -0.65116     -7.11523        -0.001892      0.000665     -0.004277
     10.99984      1.37456      0.45524         0.001412      0.002080     -0.002830
      5.72814      3.40027     -7.11523         0.000482      0.002766     -0.004407
      8.58165     -1.13385     -2.03485        -0.004939     -0.001154      0.003675
      3.30995      0.89186     -9.60532        -0.005391     -0.000331      0.003418
      8.58165      2.91758     -2.03485        -0.005280     -0.000057      0.005398
      1.15509      0.89186     -2.01096        -0.005019     -0.000395      0.003841
      1.15509      8.99472     -2.01096        -0.004936     -0.001655      0.004575
      1.15509      4.94329     -2.01096        -0.004610      0.000409      0.005341
     -0.07765      8.99472     -1.78622         0.005673     -0.001759     -0.003097
     -0.07765      4.94329     -1.78622         0.005900      0.001026     -0.001175
     -0.07765      0.89186     -1.78622         0.005456     -0.000758     -0.003658
      7.34891     -1.13385     -1.81012         0.005596     -0.001142     -0.003103
      2.07721      0.89186     -9.38059         0.005006     -0.000541     -0.003196
      7.34891      2.91758     -1.81012         0.005065     -0.000264     -0.002866
     12.07727     -1.37456     -3.34194         0.002244     -0.001096     -0.004520
      6.80557      0.65116    -10.91241         0.001709     -0.001496     -0.003224
     12.07727      2.67687     -3.34194         0.003846     -0.000415     -0.002786
      4.65070      0.65116     -3.31805         0.000525     -0.002166     -0.002501
      4.65070      8.75401     -3.31805         0.000644     -0.002091     -0.002594
      4.65070      4.70258     -3.31805         0.000329     -0.001216     -0.002577
     11.27986      0.65116     -0.52693        -0.001009     -0.002271      0.003012
      6.00816      2.67687     -8.09739        -0.001602     -0.001069      0.002392
      6.00816     -1.37456     -8.09739         0.000067     -0.002387      0.002629
      3.85329      2.67687     -0.50303        -0.001705     -0.001900      0.003471
     -1.41841      4.70258     -8.07350        -0.001575     -0.002913      0.003285
      3.85329      6.72830     -0.50303        -0.002393     -0.002186      0.003801
      8.65977      0.89851     -0.48453        -0.000922      0.008766      0.005122
      3.38807      2.92422     -8.05499        -0.000483      0.008622      0.005665
      8.65977      4.94994     -0.48453        -0.000424      0.008155      0.005449
      1.23320      2.92422     -0.46063        -0.000815      0.007187      0.005433
      1.23320     11.02708     -0.46063        -0.001134      0.008835      0.006357
      1.23320      6.97565     -0.46063        -0.013272      0.013136      0.025842
      5.11593      4.94994      4.23392         0.002989      0.008262     -0.000870
     -0.15577      6.97565     -3.33655         0.002273      0.008163     -0.001816
     -0.15577      2.92422     -3.33655         0.002037      0.007598     -0.001276
      7.27080      0.89851     -3.36045         0.004333      0.008610     -0.005179
      1.99910      2.92422    -10.93091         0.002605      0.008254     -0.000575
      7.27080      4.94994     -3.36045         0.003177      0.007223     -0.001134
      9.73720     -0.89851     -4.28171        -0.004889     -0.001278     -0.001023
      4.46550      1.12720    -11.85217        -0.002819     -0.008768      0.001055
      9.73720      3.15292     -4.28171        -0.001576     -0.000283      0.007142
      2.31063      1.12720     -4.25781        -0.002034     -0.008041      0.000893
      7.58233      3.15292      3.31265        -0.002356     -0.007893      0.000482
      2.31063      5.17863     -4.25781        -0.002228     -0.008052      0.000179
      6.19336      3.15292      0.43673         0.001519     -0.008649     -0.006117
      0.92166      5.17863     -7.13373         0.001191     -0.008423     -0.006006
      0.92166      1.12720     -7.13373         0.002089     -0.008425     -0.005548
      8.34823     -0.89851     -7.15763        -0.001986     -0.002063     -0.000173
      8.34823     -4.94994     -7.15763         0.000657     -0.009159     -0.005667
      8.34823      3.15292     -7.15763        -0.000365     -0.010376     -0.001689
 -----------------------------------------------------------------------------------
    total drift:                               -0.000415     -0.000182      0.000231
```

## Frequencies at the wave vectors that the supercell holds, in THz

(0.000, −0.500, 0.500): 2.62 2.62 2.93 2.93 3.67 3.67 4.43 4.43 5.09 5.09 5.38 5.38 5.91 5.91 6.20 6.20 7.04 7.04 7.70 7.70 8.17 8.17 8.37 8.37 8.68 8.68 8.93 8.93 9.08 9.08 9.76 9.76 10.31 10.31 11.02 11.02 11.77 11.77 12.31 12.31 13.22 13.22 14.07 14.07 57.09 57.09 57.38 57.38

(0.333, −0.167, 0.500): 2.90 2.90 3.32 3.32 4.50 4.50 4.79 4.79 5.27 5.27 5.62 5.62 6.01 6.01 6.47 6.47 7.44 7.44 7.79 7.79 8.22 8.22 8.52 8.52 8.81 8.81 9.04 9.04 9.49 9.49 9.72 9.72 10.41 10.41 10.78 10.78 11.15 11.15 11.92 11.92 12.62 12.62 13.99 13.99 57.07 57.07 57.38 57.38

(0.333, 0.333, −0.000): 3.37 3.47 3.71 3.95 4.01 4.13 4.73 4.94 5.37 5.44 5.59 5.98 6.05 6.08 6.21 6.44 6.72 7.03 7.68 7.82 8.17 8.41 8.56 8.65 8.72 8.90 8.94 9.13 9.29 9.61 9.65 9.73 10.08 10.35 10.61 10.91 11.03 11.32 11.68 12.14 12.82 13.28 13.57 14.31 57.07 57.07 57.36 57.38

Further known sources of error: the PAW files or their frozen cores; the phonons' missing dipole–dipole term.
